# Excerpts of the DFT runs: KRbTlV3Cl9

Calculated with VASP (r²SCAN+rVV10).

The nominal charges in KRbTlV3Cl9 are K +1, Rb +1, Tl +1, V +2 and Cl -1.

VASP, the last line of OSZICAR for every state that had DFT:
polymorph S1289, state S1289, 60 atoms: 1 F= -.81358813E+03 E0= -.81358813E+03  d E =-.360625E-36  mag=    36.0007
    E0 / atoms = -813.58813 / 60 = -13.55980 eV
polymorph S1289, state S1301, 60 atoms: 1 F= -.81357968E+03 E0= -.81357968E+03  d E =-.174828E-52  mag=    36.0017
    E0 / atoms = -813.57968 / 60 = -13.55966 eV
polymorph F1, state F1-1, 60 atoms: 1 F= -.81303046E+03 E0= -.81303046E+03  d E =-.240402-120  mag=    35.9996
    E0 / atoms = -813.03046 / 60 = -13.55051 eV
polymorph F2, state F2-1, 60 atoms: 1 F= -.81301684E+03 E0= -.81301684E+03  d E =-.681687E-28  mag=    36.0000
    E0 / atoms = -813.01684 / 60 = -13.55028 eV
polymorph F3, state F3-1, 30 atoms: 1 F= -.40650623E+03 E0= -.40650623E+03  d E =-.172616E-27  mag=    17.9993
    E0 / atoms = -406.50623 / 30 = -13.55021 eV
polymorph F1, state F1-355, 60 atoms: 1 F= -.81299676E+03 E0= -.81299676E+03  d E =-.920230E-13  mag=    35.9998
    E0 / atoms = -812.99676 / 60 = -13.54995 eV
polymorph F1, state F1-SQS, 60 atoms: 1 F= -.81298888E+03 E0= -.81298888E+03  d E =-.725623-102  mag=    35.9990
    E0 / atoms = -812.98888 / 60 = -13.54981 eV
polymorph F1, state F1-975, 60 atoms: 1 F= -.81298805E+03 E0= -.81298805E+03  d E =-.906253-116  mag=    36.0008
    E0 / atoms = -812.98805 / 60 = -13.54980 eV
polymorph F3, state F3-88, 60 atoms: 1 F= -.81298550E+03 E0= -.81298550E+03  d E =-.153371E-43  mag=    35.9996
    E0 / atoms = -812.98550 / 60 = -13.54976 eV
polymorph F1, state F1-1996, 60 atoms: 1 F= -.81298025E+03 E0= -.81298025E+03  d E =-.917109-123  mag=    36.0017
    E0 / atoms = -812.98025 / 60 = -13.54967 eV
polymorph F2, state F2-169, 60 atoms: 1 F= -.81296641E+03 E0= -.81296641E+03  d E =-.764880E-21  mag=    36.0000
    E0 / atoms = -812.96641 / 60 = -13.54944 eV
polymorph F2, state F2-648, 60 atoms: 1 F= -.81296374E+03 E0= -.81296374E+03  d E =-.650155E-97  mag=    36.0008
    E0 / atoms = -812.96374 / 60 = -13.54940 eV
polymorph F3, state F3-448, 60 atoms: 1 F= -.81296340E+03 E0= -.81296340E+03  d E =-.381264E-35  mag=    36.0001
    E0 / atoms = -812.96340 / 60 = -13.54939 eV
polymorph F3, state F3-1213, 60 atoms: 1 F= -.81294705E+03 E0= -.81294705E+03  d E =-.368343E-28  mag=    36.0003
    E0 / atoms = -812.94705 / 60 = -13.54912 eV
polymorph F2, state F2-1593, 60 atoms: 1 F= -.81293434E+03 E0= -.81293434E+03  d E =-.126408E-27  mag=    36.0000
    E0 / atoms = -812.93434 / 60 = -13.54891 eV
polymorph S1264, state S1264, 30 atoms: 1 F= -.40644652E+03 E0= -.40644652E+03  d E =-.386272E-22  mag=    17.9984
    E0 / atoms = -406.44652 / 30 = -13.54822 eV
polymorph S1339, state S1340, 30 atoms: 1 F= -.40639473E+03 E0= -.40639473E+03  d E =-.109260E-88  mag=    18.0000
    E0 / atoms = -406.39473 / 30 = -13.54649 eV
polymorph S1339, state S1339, 30 atoms: 1 F= -.40638420E+03 E0= -.40638420E+03  d E =-.197190E-84  mag=    18.0002
    E0 / atoms = -406.38420 / 30 = -13.54614 eV
polymorph S1386, state S1386, 30 atoms: 1 F= -.40635410E+03 E0= -.40635410E+03  d E =-.104548E-17  mag=    17.9995
    E0 / atoms = -406.35410 / 30 = -13.54514 eV
polymorph S1536, state S1536, 30 atoms: 1 F= -.40601321E+03 E0= -.40601321E+03  d E =-.112674E-16  mag=    18.0000
    E0 / atoms = -406.01321 / 30 = -13.53377 eV
The same for the competing phases that are in no reaction up to 1200 K:
V, 1 atom: 1 F= -.15804370E+02 E0= -.15799594E+02  d E =-.955337E-02
    E0 / atoms = -15.79959 / 1 = -15.79959 eV
Cl3V (a lone molecule), 4 atoms: 1 F= -.37385482E+02 E0= -.37385482E+02  d E =-.515885E-50  mag=     2.0000
    E0 / atoms = -37.38548 / 4 = -9.34637 eV
ClK (a lone molecule), 2 atoms: 1 F= -.16179852E+02 E0= -.16179852E+02  d E =-.811278E-28
    E0 / atoms = -16.17985 / 2 = -8.08993 eV
ClRb (a lone molecule), 2 atoms: 1 F= -.23993447E+02 E0= -.23993447E+02  d E =-.831428E-12
    E0 / atoms = -23.99345 / 2 = -11.99672 eV

VASP's OSZICAR for state S1289:
       N       E                     dE             d eps       ncg     rms          rms(c)
DAV:   1     0.109322743115E+05    0.10932E+05   -0.23618E+05 14850   0.179E+03
DAV:   2     0.205180370080E+04   -0.88805E+04   -0.84575E+04 21810   0.104E+03
DAV:   3    -0.485325430868E+03   -0.25371E+04   -0.24160E+04 27420   0.631E+02
DAV:   4    -0.928822371558E+03   -0.44350E+03   -0.43132E+03 27600   0.257E+02
DAV:   5    -0.997151929123E+03   -0.68330E+02   -0.66262E+02 27600   0.125E+02
DAV:   6    -0.101288522397E+04   -0.15733E+02   -0.15104E+02 27600   0.584E+01    0.762E+02
DAV:   7    -0.792076733230E+03    0.22081E+03   -0.33086E+02 24255   0.777E+01    0.283E+01
DAV:   8    -0.806179836910E+03   -0.14103E+02   -0.10215E+02 26985   0.368E+01    0.242E+01
DAV:   9    -0.811489889943E+03   -0.53101E+01   -0.36271E+01 27540   0.171E+01    0.114E+02
DAV:  10    -0.812569033073E+03   -0.10791E+01   -0.10770E+01 27300   0.118E+01    0.106E+02
DAV:  11    -0.813098845712E+03   -0.52981E+00   -0.35891E+00 26760   0.769E+00    0.795E+01
DAV:  12    -0.813663582295E+03   -0.56474E+00   -0.36394E+00 25845   0.897E+00    0.227E+01
DAV:  13    -0.813674795452E+03   -0.11213E-01   -0.95934E-01 26415   0.373E+00    0.138E+01
DAV:  14    -0.813575386219E+03    0.99409E-01   -0.40422E-01 27075   0.284E+00    0.842E+00
DAV:  15    -0.813592257961E+03   -0.16872E-01   -0.17456E-01 27210   0.174E+00    0.487E+00
DAV:  16    -0.813600543136E+03   -0.82852E-02   -0.52466E-02 27450   0.909E-01    0.697E+00
DAV:  17    -0.813594695070E+03    0.58481E-02   -0.49144E-02 26805   0.936E-01    0.147E+00
DAV:  18    -0.813594919578E+03   -0.22451E-03   -0.19519E-02 27495   0.499E-01    0.181E+00
DAV:  19    -0.813592328786E+03    0.25908E-02   -0.56425E-03 27420   0.475E-01    0.237E+00
DAV:  20    -0.813591010765E+03    0.13180E-02   -0.35264E-03 27180   0.274E-01    0.106E+00
DAV:  21    -0.813589212971E+03    0.17978E-02   -0.26439E-03 26160   0.267E-01    0.792E-01
DAV:  22    -0.813588665715E+03    0.54726E-03   -0.32050E-03 25995   0.182E-01    0.889E-01
DAV:  23    -0.813588379592E+03    0.28612E-03   -0.83249E-04 26160   0.126E-01    0.528E-01
DAV:  24    -0.813588166214E+03    0.21338E-03   -0.40133E-04 23730   0.852E-02    0.229E-01
DAV:  25    -0.813588125969E+03    0.40245E-04   -0.26505E-04 22110   0.679E-02    0.239E-01
DAV:  26    -0.813588148000E+03   -0.22030E-04   -0.76832E-05 14640   0.526E-02    0.202E-01
DAV:  27    -0.813588130388E+03    0.17612E-04   -0.26731E-05 12360   0.495E-02
   1 F= -.81358813E+03 E0= -.81358813E+03  d E =-.360625E-36  mag=    36.0007

VASP's OUTCAR for state S1289, positions and forces, with the atoms in the order Cl Cl Cl Cl Cl Cl Cl Cl Cl Cl Cl Cl Cl Cl Cl Cl Cl Cl Cl Cl Cl Cl Cl Cl Cl Cl Cl Cl Cl Cl Cl Cl Cl Cl Cl Cl K K K K V V V V V V V V V V V V Rb Rb Rb Rb Tl Tl Tl Tl:
 POSITION                                       TOTAL-FORCE (eV/Angst)
 -----------------------------------------------------------------------------------
      6.04990      2.51477      8.66733        -0.001625      0.000358     -0.005196
      6.48805      4.38472      5.81129         0.000027     -0.000923     -0.000299
      2.09769      4.24028     13.09190        -0.000743      0.000064      0.004433
     10.43475      2.68119      1.43713         0.002270      0.000664     -0.000895
      3.31051      3.72302      7.23370         0.001547     -0.001941     -0.005535
      9.23227      3.20982      7.28841        -0.002068     -0.001927     -0.001340
     11.83331     12.36530     14.51354         0.001174     -0.000757      0.006955
      5.21672      4.94521      0.05655        -0.002455      0.000127     -0.000184
      8.15336      1.65409      4.26955        -0.002342     -0.001020      0.003729
      4.39147      5.30688     10.19106         0.000733      0.000514     -0.003315
      4.11977      3.39511      3.00243        -0.001920      0.000579     -0.002033
      8.47243      3.57087     11.51997         0.000515     -0.000733      0.004025
      9.07343      9.44820      8.66575        -0.001963      0.002443     -0.005014
      9.49914     11.30758      5.81696         0.001150      0.000219      0.000269
      5.08879     11.16055     13.10740        -0.000732     -0.000394      0.004915
     13.42284      9.60678      1.44156         0.001026     -0.000345      0.000783
      6.31483     10.61301      7.21557         0.002324      0.000403     -0.005409
     12.25470     10.13201      7.22412        -0.000989      0.002229     -0.000484
      8.76782      5.43077      0.02556         0.002240      0.000268      0.005951
      3.69347      1.48271      0.03372        -0.000743      0.001884      0.001505
     11.21394      8.49723      4.30569        -0.005716      0.002308      0.001580
      7.36697     12.21489     10.18771         0.003482     -0.002209     -0.004039
      7.05074     10.29885      3.01358        -0.001777     -0.000107     -0.001637
     11.39755     10.48071     11.57374         0.001917     -0.000236      0.002594
      7.56274      5.97934      8.67073        -0.000895      0.000626     -0.005691
      8.00841      7.85020      5.81231         0.000262     -0.000266     -0.000702
      3.59301      7.70766     13.10321        -0.000480      0.000175      0.004251
     11.92781      6.13551      1.44947         0.001357     -0.001042      0.000570
      4.83322      7.17245      7.17345         0.001399      0.000324     -0.006630
     10.73616      6.63519      7.26363        -0.000634      0.000219      0.000318
      7.28562      1.99668      0.01961         0.000306     -0.001323      0.005813
      6.68753      8.41080      0.03294        -0.000855      0.000319      0.001629
      9.62213      5.05160      4.26724        -0.001055      0.001587      0.003011
      5.95243      8.75053     10.20789         0.000223     -0.001068     -0.001970
      5.55505      6.82895      3.04068         0.001922      0.000006     -0.000830
      9.91292      6.98267     11.53339         0.003946     -0.001206      0.003844
      7.15012      4.11062      2.54242        -0.001170      0.000691      0.004148
      3.16901      5.77965      4.75801        -0.002047      0.001324     -0.003274
      4.68946      9.31373      4.74627        -0.002299      0.000501     -0.002791
     10.85275      4.54130      9.74560         0.000508     -0.001144     -0.004269
     13.89759     13.52765     13.73306         0.004886     -0.002403      0.001102
      3.14390      3.78552      0.80616        -0.005832      0.003742      0.005715
      5.37336      4.87610      8.01028         0.007267     -0.002751     -0.001126
      7.18099      2.03957      6.47064        -0.005500      0.003133     -0.005965
     12.38422     10.05485     13.75294         0.005010     -0.003270      0.001188
      1.62415      0.32309      0.80623        -0.005600      0.002511      0.004485
      8.36480     11.80126      8.00349         0.006329     -0.004083      0.001042
     10.19752      8.95058      6.46598        -0.005116      0.001745     -0.004658
     10.89153      6.59311     13.73623         0.004725     -0.002966     -0.000059
      4.63228      7.24421      0.82232        -0.006501      0.002723      0.004499
      6.88909      8.32913      8.00507         0.006003     -0.002392     -0.001176
      8.67345      5.48992      6.46566        -0.007053      0.002568     -0.004804
      5.31860      2.85172     12.00642         0.001088     -0.000779      0.001726
      5.68658      0.60440      2.53676        -0.001922      0.001088      0.003550
     12.33639      8.06345      9.73665         0.001575      0.000017     -0.002745
      8.68495      7.55386      2.52970        -0.001642      0.001035      0.003118
     13.85360     11.47840      9.80320         0.002796     -0.000846      0.002579
      8.35890      9.71870     11.99492         0.002954     -0.000554     -0.002209
      1.68447      2.36606      4.72243        -0.002594      0.001290     -0.001809
      6.87166      6.30464     11.97823         0.003306     -0.001003     -0.003236
 -----------------------------------------------------------------------------------
    total drift:                                0.005572     -0.002324      0.000498
